# Thermal conductivity of the lattice: Be3V3Cu2IO12, polymorph S7

The nominal charges in Be3V3Cu2IO12 are Be +2, V +5, Cu +2, I -1 and O -2.

Thermal conductivity of the lattice of polymorph S7, from three-phonon and isotope scattering in the learned potential (phono3py, relaxation times, with the terms between branches)
| T (K) | Mean over directions (W/(m K)) | Share from coherence between branches |
| --- | --- | --- |
| 100 | 3.31 | 3% |
| 200 | 1.76 | 17% |
| 300 | 1.41 | 32% |
| 600 | 1.16 | 58% |
| 900 | 1.10 | 70% |

At 300 K, in W/(m K)
| Mean | Error bar | Along a | Along b | Along c | Mean with 30 nm grains |
| --- | --- | --- | --- | --- | --- |
| 1.4 | ±0.7 | 1.38 | 1.43 | 1.42 | 1.02 |

Sources of the error bar of S7, added in quadrature
| Source | Arithmetic | Change (W/(m K)) |
| --- | --- | --- |
| Mesh, carried on to an endless one | (1.410 − 1.226)/(∛(100/48) − 1) | 0.664 |
| Range of the constants | 1.188 − 1.226 | −0.038 |

Diffusivity κ/C and effusivity √(κC) of S7, from the mean conductivity and the harmonic heat capacity
| T (K) | κ (W/(m K)) | C (MJ/(m³ K)) | Diffusivity (mm²/s) | Effusivity (W √s/(m² K)) |
| --- | --- | --- | --- | --- |
| 100 | 3.31 | 0.885 | 3.74 | 1710 |
| 300 | 1.41 | 2.06 | 0.685 | 1700 |
| 600 | 1.16 | 2.64 | 0.440 | 1750 |

The modes of S7 at 300 K, with medians weighted by the heat carried as particles
| Median frequency (THz) | Speed (km/s) | Lifetime (ps) | Mean free path (nm) |
| --- | --- | --- | --- |
| 1.2 | 1.93 | 13 | 26 |

Anharmonicity of S7
| T (K) | Width ÷ frequency, capped at 100%, mean by heat capacity | Heat capacity in overdamped modes | Anharmonic share of the rms force |
| --- | --- | --- | --- |
| 100 | 0.5% | 0.0% | 19% |
| 300 | 1.9% | 0.0% | 23% |
| 600 | 3.7% | 0.0% | 32% |

Limits and warnings
The bar is the mean's alone, and covers the mesh and the range of the third-order constants, but those constants weren't tested against DFT for S7. It doesn't cover the harmonic supercell's size, four-phonon scattering, the shift of frequencies with temperature or defects, which may matter more.
In S7 a coarser mesh changes the value at 300 K by −13%, so it isn't converged to better than that.
The potential has no spins, so magnetic order, its heat capacity and its coupling to the lattice are left out.
For Cu in S7 41% of the rms force isn't harmonic at 600 K, so that element's motion is rough from there.
No separate long-range electric term is added to the phonons, so the splitting of longitudinal from transverse optical modes is missing at Γ and rough near it.
The values are for a perfect crystal, and assume that the phase survives at each temperature.

Wall time and hardware
The test of anharmonicity, the third-order constants and phono3py's three runs, in the learned potential, for S7 (42 atoms in the cell): 916 s on one H100 and 20 CPU cores, both shared with up to five other calculations.


